# Ordering by a cluster expansion and Monte Carlo: Sr2CdSi6Pb3O18

DFT here is VASP in r²SCAN+rVV10.

## The cells

The lattice of Sr2CdSi6Pb3O18 (F1), in its primitive cell (Å, degrees and fractional coordinates), with the shared sites' fillings Sr 0.333, Cd 0.167, Pb 0.5
P-1; a 6.917, b 6.923, c 9.594, α 69.9, β 85.5, γ 74.9
Sr/Cd/Pb 0.076 0.402 0.336
Sr/Cd/Pb 0.924 0.598 0.664
Sr/Cd/Pb 0.729 0.761 0.004
Si 0.465 0.766 0.706
Si 0.133 0.123 0.704
Si 0.232 0.756 0.978
O 0.279 0.967 0.620
O 0.721 0.033 0.380
O 0.546 0.617 0.609
O 0.114 0.594 0.085
O 0.944 0.276 0.602
O 0.454 0.383 0.391
O 0.644 0.852 0.740
O 0.056 0.724 0.398
O 0.369 0.641 0.864
Sr/Cd/Pb 0.271 0.239 0.996
Sr/Cd/Pb 0.593 0.242 0.655
Sr/Cd/Pb 0.407 0.758 0.345
Si 0.768 0.244 0.022
Si 0.535 0.234 0.294
Si 0.867 0.877 0.296
O 0.631 0.359 0.136
O 0.070 0.957 0.860
O 0.633 0.155 0.943
O 0.749 0.726 0.263
O 0.356 0.148 0.260
O 0.251 0.274 0.737
O 0.886 0.406 0.915
O 0.367 0.845 0.057
O 0.930 0.043 0.140

The last line of VASP's OSZICAR on the fine mesh, in eV for the primitive cell
F1-1, 60 atoms: 1 F= -.92516704E+03 E0= -.92516704E+03  d E =-.437948E-28
F1-7, 60 atoms: 1 F= -.92510587E+03 E0= -.92510587E+03  d E =-.291598E-54
F1-13, 60 atoms: 1 F= -.92509425E+03 E0= -.92509425E+03  d E =-.174897E-26
O4, 30 atoms: 1 F= -.46249492E+03 E0= -.46249492E+03  d E =-.113936E-33
O5, 30 atoms: 1 F= -.46248619E+03 E0= -.46248619E+03  d E =-.145189E-29
O6, 30 atoms: 1 F= -.46247722E+03 E0= -.46247722E+03  d E =-.113611E-29
F1-44, 60 atoms: 1 F= -.92478107E+03 E0= -.92478107E+03  d E =-.390744E-28
O8, 30 atoms: 1 F= -.46223982E+03 E0= -.46223982E+03  d E =-.477166E-72
O9, 30 atoms: 1 F= -.46213227E+03 E0= -.46213227E+03  d E =-.407735E-86
O10, 30 atoms: 1 F= -.46213222E+03 E0= -.46213222E+03  d E =-.649007E-17
O11, 30 atoms: 1 F= -.46212749E+03 E0= -.46212749E+03  d E =-.111196-129
O12, 30 atoms: 1 F= -.46211498E+03 E0= -.46211498E+03  d E =-.623718-114
O13, 30 atoms: 1 F= -.46211355E+03 E0= -.46211355E+03  d E =-.409936E-14
O14, 30 atoms: 1 F= -.46206351E+03 E0= -.46206351E+03  d E =-.464328E-99
O15, 30 atoms: 1 F= -.46205409E+03 E0= -.46205409E+03  d E =-.476567-133
F1-SQS, 60 atoms: 1 F= -.92399067E+03 E0= -.92399067E+03  d E =-.446151E-46
O17, 30 atoms: 1 F= -.46192580E+03 E0= -.46192580E+03  d E =-.606712-111
O18, 30 atoms: 1 F= -.46179877E+03 E0= -.46179877E+03  d E =-.685996E-19
O19, 30 atoms: 1 F= -.46177613E+03 E0= -.46177613E+03  d E =-.780470-137

Orderings in DFT, in meV per atom from the lowest. Those without an earlier name are named O with their rank
| Ordering | Atoms | Space group | Volume (Å³/atom) | Gap in r²SCAN+rVV10 (eV) | DFT | Predicted with it left out |
| --- | --- | --- | --- | --- | --- | --- |
| F1-1 | 60 | P-1 | 13.84 | 4.199 | 0.00 | 2.96 |
| F1-7 | 60 | P1 | 13.81 | 3.950 | 1.02 | 2.01 |
| F1-13 | 60 | P-1 | 13.78 | 3.877 | 1.21 | 0.93 |
| O4 | 30 | P1 | 13.80 | 4.098 | 2.95 | 2.52 |
| O5 | 30 | P1 | 13.69 | 3.871 | 3.24 | 0.55 |
| O6 | 30 | P1 | 13.80 | 4.018 | 3.54 | 2.21 |
| F1-44 | 60 | P1 | 13.80 | 3.934 | 6.43 | 6.49 |
| O8 | 30 | P1 | 13.84 | 4.154 | 11.46 | 12.68 |
| O9 | 30 | P1 | 13.74 | 3.645 | 15.04 | 15.13 |
| O10 | 30 | P1 | 13.90 | 3.993 | 15.04 | 14.77 |
| O11 | 30 | P1 | 13.69 | 3.810 | 15.20 | 16.13 |
| O12 | 30 | P1 | 13.76 | 3.759 | 15.62 | 15.17 |
| O13 | 30 | P1 | 13.77 | 3.856 | 15.67 | 16.08 |
| O14 | 30 | P1 | 13.73 | 3.690 | 17.33 | 16.32 |
| O15 | 30 | P1 | 13.75 | 3.832 | 17.65 | 17.45 |
| F1-SQS | 60 | P1 | 13.85 | 3.889 | 19.61 | 22.02 |
| O17 | 30 | P1 | 14.02 | 3.748 | 21.92 | 22.50 |
| O18 | 30 | P1 | 14.00 | 3.680 | 26.16 | 23.50 |
| O19 | 30 | P1 | 13.96 | 3.756 | 26.91 | 26.27 |

## The lowest new orderings as DFT relaxed them

O4: a 6.890, b 6.856, c 9.694, α 68.9, β 87.4, γ 76.0
Pb 0.098 0.394 0.344
Pb 0.905 0.613 0.659
Pb 0.721 0.764 0.005
Si 0.437 0.780 0.700
Si 0.106 0.130 0.713
Si 0.234 0.740 0.981
O 0.245 0.988 0.622
O 0.764 0.041 0.376
O 0.518 0.646 0.594
O 0.131 0.560 0.090
O 0.906 0.283 0.617
O 0.463 0.381 0.380
O 0.617 0.867 0.740
O 0.106 0.731 0.376
O 0.354 0.637 0.859
Sr 0.255 0.237 0.005
Sr 0.564 0.257 0.653
Cd 0.433 0.747 0.338
Si 0.762 0.249 0.013
Si 0.556 0.221 0.292
Si 0.896 0.882 0.292
O 0.627 0.357 0.126
O 0.061 0.948 0.870
O 0.624 0.157 0.936
O 0.761 0.727 0.276
O 0.388 0.105 0.270
O 0.228 0.284 0.743
O 0.878 0.418 0.906
O 0.374 0.829 0.061
O 0.938 0.052 0.129
Energy 2.95 meV per atom.

O5: a 6.863, b 6.797, c 9.775, α 68.2, β 84.3, γ 75.9
Pb 0.022 0.372 0.329
Pb 0.919 0.616 0.650
Sr 0.732 0.765 0.986
Si 0.457 0.779 0.707
Si 0.122 0.124 0.709
Si 0.228 0.751 0.987
O 0.256 0.962 0.624
O 0.732 0.008 0.372
O 0.560 0.616 0.622
O 0.101 0.578 0.084
O 0.919 0.274 0.620
O 0.520 0.363 0.410
O 0.624 0.898 0.728
O 0.056 0.688 0.374
O 0.375 0.642 0.874
Sr 0.264 0.251 0.996
Cd 0.583 0.258 0.662
Pb 0.408 0.746 0.347
Si 0.770 0.255 0.016
Si 0.553 0.232 0.301
Si 0.870 0.865 0.279
O 0.650 0.365 0.138
O 0.064 0.954 0.871
O 0.630 0.169 0.941
O 0.738 0.726 0.241
O 0.355 0.172 0.265
O 0.252 0.278 0.731
O 0.890 0.429 0.908
O 0.360 0.838 0.069
O 0.940 0.048 0.128
Energy 3.24 meV per atom.

O6: a 6.882, b 6.856, c 9.697, α 69.0, β 87.3, γ 76.0
Pb 0.094 0.385 0.340
Pb 0.896 0.611 0.655
Pb 0.727 0.780 0.993
Si 0.434 0.782 0.702
Si 0.100 0.123 0.708
Si 0.239 0.749 0.985
O 0.226 0.964 0.622
O 0.749 0.014 0.376
O 0.528 0.623 0.614
O 0.136 0.570 0.093
O 0.889 0.272 0.626
O 0.474 0.355 0.401
O 0.601 0.901 0.723
O 0.089 0.717 0.384
O 0.365 0.641 0.867
Sr 0.261 0.253 0.992
Cd 0.562 0.257 0.659
Sr 0.432 0.744 0.343
Si 0.770 0.256 0.018
Si 0.556 0.219 0.296
Si 0.893 0.873 0.286
O 0.642 0.360 0.137
O 0.066 0.953 0.873
O 0.629 0.169 0.938
O 0.770 0.722 0.252
O 0.376 0.133 0.257
O 0.235 0.279 0.724
O 0.887 0.423 0.910
O 0.378 0.842 0.061
O 0.945 0.054 0.132
Energy 3.54 meV per atom.

O8: a 6.914, b 6.869, c 9.637, α 70.1, β 84.8, γ 74.8
Pb 0.060 0.396 0.334
Pb 0.990 0.612 0.680
Sr 0.740 0.759 0.999
Si 0.453 0.750 0.705
Si 0.138 0.127 0.718
Si 0.227 0.759 0.981
O 0.278 0.976 0.627
O 0.694 0.036 0.373
O 0.480 0.611 0.598
O 0.107 0.602 0.093
O 0.955 0.308 0.624
O 0.415 0.390 0.375
O 0.654 0.801 0.740
O 0.038 0.725 0.400
O 0.351 0.633 0.866
Cd 0.292 0.243 0.991
Pb 0.601 0.246 0.649
Sr 0.380 0.772 0.331
Si 0.787 0.245 0.019
Si 0.523 0.246 0.276
Si 0.847 0.871 0.297
O 0.644 0.372 0.130
O 0.059 0.956 0.864
O 0.645 0.182 0.926
O 0.735 0.714 0.264
O 0.357 0.159 0.222
O 0.277 0.253 0.762
O 0.935 0.393 0.933
O 0.368 0.856 0.048
O 0.921 0.027 0.141
Energy 11.46 meV per atom.

O9: a 6.866, b 6.842, c 9.742, α 68.2, β 86.6, γ 76.1
Pb 0.071 0.375 0.337
Sr 0.908 0.627 0.644
Sr 0.740 0.765 0.989
Si 0.446 0.781 0.705
Si 0.104 0.125 0.705
Si 0.233 0.756 0.985
O 0.237 0.961 0.623
O 0.744 0.005 0.379
O 0.534 0.619 0.619
O 0.115 0.588 0.094
O 0.898 0.270 0.616
O 0.486 0.352 0.408
O 0.619 0.895 0.722
O 0.069 0.701 0.392
O 0.372 0.648 0.873
Pb 0.278 0.243 0.991
Cd 0.571 0.257 0.660
Pb 0.422 0.742 0.345
Si 0.771 0.261 0.018
Si 0.558 0.221 0.300
Si 0.882 0.865 0.285
O 0.650 0.362 0.142
O 0.058 0.953 0.868
O 0.630 0.172 0.941
O 0.759 0.716 0.250
O 0.372 0.146 0.257
O 0.237 0.281 0.721
O 0.876 0.441 0.910
O 0.372 0.849 0.058
O 0.940 0.048 0.132
Energy 15.04 meV per atom.

O10: a 6.924, b 6.897, c 9.573, α 71.0, β 86.4, γ 74.9
Pb 0.067 0.397 0.329
Pb 0.966 0.599 0.683
Pb 0.723 0.776 0.999
Si 0.451 0.767 0.697
Si 0.126 0.126 0.715
Si 0.234 0.757 0.976
O 0.264 0.981 0.620
O 0.705 0.034 0.380
O 0.502 0.624 0.593
O 0.133 0.588 0.090
O 0.934 0.294 0.620
O 0.427 0.382 0.382
O 0.638 0.847 0.729
O 0.046 0.717 0.405
O 0.363 0.641 0.858
Cd 0.287 0.248 0.990
Sr 0.592 0.242 0.645
Sr 0.383 0.769 0.332
Si 0.787 0.238 0.027
Si 0.529 0.240 0.281
Si 0.855 0.870 0.302
O 0.646 0.364 0.137
O 0.061 0.952 0.863
O 0.641 0.169 0.937
O 0.737 0.721 0.264
O 0.362 0.153 0.226
O 0.259 0.262 0.757
O 0.931 0.380 0.934
O 0.370 0.860 0.047
O 0.930 0.025 0.150
Energy 15.04 meV per atom.

O11: a 6.837, b 6.828, c 9.734, α 68.6, β 84.5, γ 76.2
Pb 0.071 0.384 0.349
Sr 0.999 0.639 0.665
Pb 0.723 0.761 0.002
Si 0.446 0.771 0.692
Si 0.128 0.137 0.718
Si 0.229 0.748 0.982
O 0.258 0.987 0.625
O 0.735 0.040 0.377
O 0.455 0.635 0.587
O 0.118 0.570 0.092
O 0.946 0.309 0.619
O 0.432 0.386 0.377
O 0.649 0.832 0.716
O 0.068 0.730 0.388
O 0.352 0.641 0.858
Sr 0.265 0.240 0.012
Pb 0.594 0.254 0.650
Cd 0.407 0.744 0.334
Si 0.773 0.249 0.013
Si 0.534 0.221 0.293
Si 0.872 0.880 0.292
O 0.618 0.353 0.126
O 0.062 0.954 0.870
O 0.638 0.160 0.932
O 0.740 0.729 0.266
O 0.366 0.102 0.274
O 0.266 0.270 0.756
O 0.902 0.416 0.913
O 0.369 0.835 0.059
O 0.935 0.048 0.132
Energy 15.20 meV per atom.

O12: a 6.866, b 6.850, c 9.734, α 68.3, β 86.7, γ 76.1
Pb 0.086 0.374 0.341
Sr 0.902 0.630 0.646
Pb 0.730 0.781 0.990
Si 0.437 0.782 0.701
Si 0.100 0.129 0.707
Si 0.239 0.753 0.984
O 0.227 0.964 0.623
O 0.743 0.005 0.379
O 0.526 0.622 0.615
O 0.135 0.573 0.096
O 0.892 0.271 0.621
O 0.473 0.348 0.405
O 0.609 0.899 0.717
O 0.072 0.705 0.397
O 0.366 0.643 0.868
Sr 0.264 0.256 0.990
Cd 0.566 0.259 0.660
Pb 0.424 0.741 0.342
Si 0.776 0.257 0.019
Si 0.554 0.217 0.298
Si 0.888 0.868 0.287
O 0.648 0.357 0.141
O 0.065 0.956 0.873
O 0.634 0.170 0.941
O 0.767 0.719 0.249
O 0.372 0.138 0.254
O 0.234 0.286 0.721
O 0.894 0.425 0.912
O 0.380 0.848 0.056
O 0.949 0.049 0.136
Energy 15.62 meV per atom.

O13: a 6.884, b 6.879, c 9.684, α 68.5, β 87.1, γ 75.7
Pb 0.090 0.375 0.342
Sr 0.903 0.630 0.645
Pb 0.735 0.773 0.992
Si 0.439 0.784 0.700
Si 0.099 0.128 0.705
Si 0.240 0.755 0.984
O 0.227 0.965 0.621
O 0.747 0.004 0.382
O 0.524 0.626 0.611
O 0.135 0.582 0.098
O 0.890 0.273 0.618
O 0.471 0.349 0.404
O 0.611 0.900 0.715
O 0.080 0.710 0.395
O 0.372 0.649 0.869
Pb 0.273 0.247 0.991
Cd 0.566 0.259 0.660
Sr 0.425 0.737 0.342
Si 0.770 0.258 0.019
Si 0.555 0.213 0.301
Si 0.889 0.867 0.288
O 0.641 0.355 0.142
O 0.065 0.957 0.871
O 0.629 0.171 0.938
O 0.766 0.717 0.254
O 0.375 0.126 0.261
O 0.233 0.285 0.717
O 0.878 0.432 0.910
O 0.380 0.848 0.059
O 0.941 0.048 0.134
Energy 15.67 meV per atom.

O14: a 6.869, b 6.847, c 9.709, α 68.4, β 86.8, γ 76.1
Sr 0.073 0.363 0.350
Pb 0.904 0.622 0.654
Pb 0.728 0.776 0.992
Si 0.441 0.788 0.700
Si 0.108 0.130 0.707
Si 0.233 0.752 0.983
O 0.235 0.975 0.616
O 0.743 0.009 0.376
O 0.540 0.624 0.617
O 0.128 0.574 0.091
O 0.905 0.280 0.611
O 0.484 0.349 0.407
O 0.607 0.907 0.721
O 0.076 0.706 0.394
O 0.364 0.648 0.864
Sr 0.263 0.259 0.992
Cd 0.570 0.263 0.659
Pb 0.420 0.741 0.339
Si 0.772 0.251 0.019
Si 0.551 0.217 0.299
Si 0.887 0.863 0.289
O 0.643 0.355 0.139
O 0.062 0.958 0.868
O 0.631 0.167 0.938
O 0.768 0.710 0.253
O 0.363 0.141 0.261
O 0.240 0.284 0.726
O 0.891 0.418 0.912
O 0.373 0.848 0.056
O 0.945 0.046 0.135
Energy 17.33 meV per atom.

O15: a 6.893, b 6.877, c 9.664, α 68.5, β 87.2, γ 75.7
Pb 0.095 0.378 0.345
Sr 0.914 0.637 0.646
Pb 0.726 0.754 0.005
Si 0.443 0.789 0.695
Si 0.106 0.140 0.709
Si 0.232 0.748 0.980
O 0.247 0.994 0.619
O 0.764 0.023 0.384
O 0.514 0.653 0.591
O 0.123 0.575 0.089
O 0.911 0.290 0.607
O 0.463 0.371 0.386
O 0.627 0.875 0.729
O 0.095 0.718 0.389
O 0.361 0.649 0.859
Pb 0.263 0.232 0.003
Sr 0.571 0.265 0.657
Cd 0.427 0.739 0.339
Si 0.762 0.248 0.015
Si 0.557 0.211 0.300
Si 0.892 0.871 0.292
O 0.630 0.349 0.134
O 0.060 0.957 0.866
O 0.621 0.156 0.939
O 0.758 0.718 0.275
O 0.389 0.095 0.278
O 0.227 0.294 0.739
O 0.867 0.422 0.905
O 0.372 0.832 0.064
O 0.935 0.042 0.131
Energy 17.65 meV per atom.

O17: a 7.028, b 6.984, c 9.489, α 70.1, β 83.5, γ 73.9
Cd 0.089 0.446 0.330
Pb 0.938 0.595 0.664
Sr 0.721 0.729 0.017
Si 0.485 0.750 0.714
Si 0.161 0.116 0.684
Si 0.217 0.767 0.976
O 0.309 0.943 0.610
O 0.689 0.034 0.379
O 0.587 0.598 0.617
O 0.087 0.613 0.078
O 0.993 0.279 0.568
O 0.439 0.399 0.397
O 0.651 0.844 0.750
O 0.049 0.756 0.391
O 0.373 0.639 0.870
Pb 0.261 0.232 0.997
Pb 0.620 0.227 0.649
Sr 0.396 0.777 0.366
Si 0.748 0.241 0.019
Si 0.512 0.246 0.297
Si 0.852 0.882 0.295
O 0.611 0.363 0.135
O 0.075 0.967 0.842
O 0.617 0.147 0.944
O 0.748 0.715 0.275
O 0.325 0.172 0.268
O 0.283 0.251 0.729
O 0.862 0.406 0.911
O 0.343 0.850 0.064
O 0.908 0.043 0.133
Energy 21.92 meV per atom.

O18: a 6.992, b 6.976, c 9.555, α 69.7, β 83.0, γ 74.0
Cd 0.081 0.435 0.336
Pb 0.942 0.597 0.666
Pb 0.717 0.753 0.010
Si 0.484 0.758 0.709
Si 0.152 0.119 0.692
Si 0.223 0.762 0.977
O 0.305 0.953 0.614
O 0.689 0.033 0.378
O 0.588 0.602 0.616
O 0.104 0.595 0.082
O 0.974 0.269 0.578
O 0.446 0.395 0.396
O 0.650 0.855 0.743
O 0.045 0.742 0.393
O 0.375 0.638 0.867
Sr 0.252 0.255 0.997
Sr 0.617 0.234 0.647
Pb 0.397 0.766 0.358
Si 0.757 0.238 0.018
Si 0.511 0.245 0.295
Si 0.851 0.878 0.296
O 0.610 0.357 0.131
O 0.073 0.960 0.850
O 0.628 0.151 0.937
O 0.749 0.709 0.275
O 0.317 0.178 0.267
O 0.263 0.265 0.732
O 0.886 0.395 0.915
O 0.349 0.850 0.061
O 0.913 0.039 0.136
Energy 26.16 meV per atom.

O19: a 6.916, b 6.902, c 9.597, α 71.1, β 85.9, γ 75.0
Sr 0.058 0.392 0.334
Pb 0.942 0.601 0.671
Sr 0.741 0.759 0.005
Si 0.471 0.760 0.711
Si 0.138 0.117 0.710
Si 0.227 0.757 0.978
O 0.287 0.965 0.623
O 0.694 0.042 0.372
O 0.565 0.611 0.612
O 0.107 0.600 0.082
O 0.958 0.278 0.601
O 0.424 0.396 0.377
O 0.648 0.844 0.752
O 0.036 0.733 0.404
O 0.368 0.638 0.865
Cd 0.278 0.245 0.988
Pb 0.596 0.241 0.655
Pb 0.388 0.769 0.333
Si 0.777 0.242 0.022
Si 0.522 0.252 0.277
Si 0.847 0.873 0.300
O 0.646 0.371 0.134
O 0.063 0.953 0.857
O 0.630 0.177 0.932
O 0.738 0.709 0.269
O 0.348 0.174 0.221
O 0.261 0.259 0.756
O 0.921 0.386 0.931
O 0.360 0.856 0.055
O 0.913 0.024 0.141
Energy 26.91 meV per atom.

## Every temperature

Canonical Monte Carlo (mchammer), cooling 16 boxes of 6×6×6 cells with 1296 shared sites, for about 174 kept sweeps at each temperature. Energies are from the lowest ordering in DFT, and ± is the standard error over the boxes. Vibrations are left out. The random limit has 22.60 meV per atom (its height over that ordering's fitted energy varies by ± 0.82 over refits), and an entropy of 0.2023 k per atom, from which the rest is integrated. Its error grows on cooling, and can take it below zero
| T (K) | Energy (meV/atom) | Heat capacity (k per shared site) | Entropy (k/atom) | Free energy (meV/atom) |
| --- | --- | --- | --- | --- |
| 40000 | 21.53 ± 0.02 | 0.001 ± 0.000 | 0.2021 | −675.19 |
| 16000 | 20.47 ± 0.02 | 0.007 ± 0.000 | 0.2016 | −257.47 |
| 9000 | 19.00 ± 0.03 | 0.021 ± 0.001 | 0.2001 | −136.19 |
| 6000 | 17.24 ± 0.02 | 0.050 ± 0.001 | 0.1973 | −84.76 |
| 4000 | 14.47 ± 0.02 | 0.108 ± 0.003 | 0.1906 | −51.22 |
| 3000 | 11.80 ± 0.02 | 0.187 ± 0.007 | 0.1815 | −35.13 |
| 2400 | 9.39 ± 0.01 | 0.274 ± 0.006 | 0.1710 | −25.99 |
| 2216 | 8.47 ± 0.01 | 0.286 ± 0.008 | 0.1664 | −23.31 |
| 2131 | 8.05 ± 0.01 | 0.295 ± 0.007 | 0.1642 | −22.10 |
| 2045 | 7.60 ± 0.01 | 0.306 ± 0.007 | 0.1617 | −20.89 |
| 2000 | 7.33 ± 0.01 | 0.332 ± 0.006 | 0.1601 | −20.27 |
| 1960 | 7.09 ± 0.01 | 0.317 ± 0.005 | 0.1587 | −19.72 |
| 1875 | 6.59 ± 0.01 | 0.330 ± 0.007 | 0.1557 | −18.57 |
| 1790 | 6.11 ± 0.01 | 0.331 ± 0.005 | 0.1527 | −17.44 |
| 1700 | 5.58 ± 0.01 | 0.349 ± 0.007 | 0.1491 | −16.27 |
| 1619 | 5.11 ± 0.01 | 0.344 ± 0.003 | 0.1458 | −15.24 |
| 1534 | 4.60 ± 0.01 | 0.339 ± 0.006 | 0.1421 | −14.18 |
| 1450 | 4.10 ± 0.01 | 0.340 ± 0.006 | 0.1382 | −13.17 |
| 1364 | 3.63 ± 0.01 | 0.320 ± 0.007 | 0.1343 | −12.16 |
| 1200 | 2.80 ± 0.01 | 0.278 ± 0.008 | 0.1267 | −10.31 |
| 1050 | 2.14 ± 0.01 | 0.204 ± 0.007 | 0.1199 | −8.71 |
| 900 | 1.64 ± 0.01 | 0.149 ± 0.004 | 0.1140 | −7.20 |
| 780 | 1.37 ± 0.00 | 0.103 ± 0.006 | 0.1101 | −6.04 |
| 680 | 1.21 ± 0.00 | 0.081 ± 0.004 | 0.1077 | −5.10 |
| 600 | 1.11 ± 0.00 | 0.063 ± 0.002 | 0.1058 | −4.36 |
| 520 | 1.03 ± 0.00 | 0.064 ± 0.002 | 0.1041 | −3.64 |
| 450 | 0.94 ± 0.00 | 0.067 ± 0.002 | 0.1021 | −3.02 |
| 390 | 0.87 ± 0.00 | 0.081 ± 0.004 | 0.1000 | −2.49 |
| 340 | 0.79 ± 0.00 | 0.092 ± 0.002 | 0.0975 | −2.07 |
| 300 | 0.72 ± 0.00 | 0.121 ± 0.005 | 0.0948 | −1.73 |
| 260 | 0.63 ± 0.00 | 0.131 ± 0.004 | 0.0913 | −1.41 |
| 225 | 0.55 ± 0.00 | 0.159 ± 0.007 | 0.0872 | −1.14 |
| 195 | 0.46 ± 0.00 | 0.165 ± 0.007 | 0.0826 | −0.92 |
| 170 | 0.38 ± 0.00 | 0.193 ± 0.007 | 0.0774 | −0.75 |
| 145 | 0.29 ± 0.00 | 0.206 ± 0.011 | 0.0708 | −0.59 |
| 125 | 0.22 ± 0.00 | 0.202 ± 0.014 | 0.0643 | −0.47 |
| 105 | 0.14 ± 0.00 | 0.206 ± 0.012 | 0.0566 | −0.37 |
| 90 | 0.08 ± 0.00 | 0.161 ± 0.012 | 0.0495 | −0.30 |
| 75 | 0.03 ± 0.00 | 0.140 ± 0.015 | 0.0423 | −0.24 |
| 62 | 0.00 ± 0.00 | 0.089 ± 0.008 | 0.0360 | −0.20 |
| 50 | −0.03 ± 0.00 | 0.063 ± 0.010 | 0.0301 | −0.16 |
| 40 | −0.05 ± 0.00 | 0.034 ± 0.005 | 0.0265 | −0.14 |

Order of Sr/Cd/Pb in those boxes. α is the Warren–Cowley parameter of a shell, with its number of neighbours: negative where unlike neighbours are commoner than by chance. The strongest wave's share of the occupations' variance, and the correlation beyond a quarter of the box along each axis (a root mean square), are near 0 without long-range order. Both leave out the order that comes from each element's preference for kinds of site, which the next table has, so they are also 0 in a crystal that is fully ordered in that way
| T (K) | α at 3.82 Å (4.33) | α at 4.51 Å (3) | α at 5.41 Å (0.333) | α at 5.63 Å (1) | α at 5.96 Å (2.67) | Strongest wave | Far along a | Far along b | Far along c |
| --- | --- | --- | --- | --- | --- | --- | --- | --- | --- |
| 40000 | 0.000 | 0.000 | −0.004 | 0.000 | −0.003 | 0.018 | 0.02 | 0.02 | 0.02 |
| 16000 | −0.003 | −0.005 | −0.003 | 0.002 | −0.004 | 0.018 | 0.02 | 0.02 | 0.02 |
| 9000 | −0.004 | −0.012 | −0.009 | 0.012 | −0.004 | 0.018 | 0.02 | 0.02 | 0.02 |
| 6000 | −0.004 | −0.021 | 0.001 | 0.022 | −0.009 | 0.018 | 0.02 | 0.02 | 0.02 |
| 4000 | −0.008 | −0.050 | 0.007 | 0.058 | −0.021 | 0.017 | 0.02 | 0.02 | 0.02 |
| 3000 | −0.013 | −0.087 | 0.031 | 0.103 | −0.033 | 0.017 | 0.02 | 0.02 | 0.02 |
| 2400 | −0.016 | −0.121 | 0.072 | 0.158 | −0.050 | 0.016 | 0.02 | 0.02 | 0.02 |
| 2216 | −0.018 | −0.134 | 0.090 | 0.182 | −0.057 | 0.016 | 0.02 | 0.02 | 0.02 |
| 2131 | −0.019 | −0.140 | 0.098 | 0.192 | −0.062 | 0.016 | 0.02 | 0.02 | 0.02 |
| 2045 | −0.021 | −0.146 | 0.110 | 0.206 | −0.067 | 0.015 | 0.02 | 0.02 | 0.02 |
| 2000 | −0.022 | −0.150 | 0.113 | 0.213 | −0.069 | 0.015 | 0.02 | 0.02 | 0.02 |
| 1960 | −0.023 | −0.154 | 0.120 | 0.218 | −0.072 | 0.015 | 0.02 | 0.02 | 0.02 |
| 1875 | −0.024 | −0.162 | 0.130 | 0.233 | −0.077 | 0.015 | 0.02 | 0.02 | 0.02 |
| 1790 | −0.026 | −0.169 | 0.142 | 0.248 | −0.085 | 0.015 | 0.02 | 0.02 | 0.02 |
| 1700 | −0.029 | −0.177 | 0.159 | 0.266 | −0.091 | 0.015 | 0.02 | 0.02 | 0.02 |
| 1619 | −0.030 | −0.182 | 0.174 | 0.282 | −0.099 | 0.014 | 0.02 | 0.02 | 0.02 |
| 1534 | −0.033 | −0.189 | 0.191 | 0.298 | −0.107 | 0.014 | 0.02 | 0.02 | 0.02 |
| 1450 | −0.035 | −0.196 | 0.204 | 0.316 | −0.115 | 0.014 | 0.02 | 0.02 | 0.02 |
| 1364 | −0.038 | −0.201 | 0.223 | 0.333 | −0.125 | 0.014 | 0.02 | 0.02 | 0.02 |
| 1200 | −0.042 | −0.209 | 0.255 | 0.368 | −0.142 | 0.013 | 0.02 | 0.02 | 0.02 |
| 1050 | −0.047 | −0.212 | 0.287 | 0.395 | −0.159 | 0.013 | 0.02 | 0.02 | 0.02 |
| 900 | −0.052 | −0.211 | 0.310 | 0.417 | −0.175 | 0.013 | 0.02 | 0.02 | 0.02 |
| 780 | −0.054 | −0.204 | 0.333 | 0.430 | −0.188 | 0.013 | 0.02 | 0.02 | 0.02 |
| 680 | −0.057 | −0.195 | 0.346 | 0.437 | −0.198 | 0.013 | 0.02 | 0.02 | 0.02 |
| 600 | −0.060 | −0.182 | 0.365 | 0.445 | −0.210 | 0.013 | 0.02 | 0.02 | 0.02 |
| 520 | −0.062 | −0.166 | 0.375 | 0.450 | −0.221 | 0.013 | 0.02 | 0.02 | 0.02 |
| 450 | −0.066 | −0.150 | 0.395 | 0.457 | −0.235 | 0.013 | 0.02 | 0.02 | 0.02 |
| 390 | −0.069 | −0.129 | 0.416 | 0.466 | −0.251 | 0.012 | 0.02 | 0.02 | 0.02 |
| 340 | −0.072 | −0.108 | 0.438 | 0.473 | −0.267 | 0.012 | 0.02 | 0.02 | 0.02 |
| 300 | −0.077 | −0.084 | 0.469 | 0.482 | −0.287 | 0.013 | 0.02 | 0.02 | 0.02 |
| 260 | −0.081 | −0.059 | 0.500 | 0.494 | −0.307 | 0.012 | 0.02 | 0.02 | 0.02 |
| 225 | −0.085 | −0.032 | 0.530 | 0.508 | −0.331 | 0.013 | 0.02 | 0.02 | 0.02 |
| 195 | −0.090 | −0.004 | 0.567 | 0.523 | −0.356 | 0.013 | 0.02 | 0.02 | 0.02 |
| 170 | −0.096 | 0.030 | 0.610 | 0.544 | −0.387 | 0.013 | 0.02 | 0.02 | 0.02 |
| 145 | −0.102 | 0.067 | 0.665 | 0.564 | −0.421 | 0.013 | 0.02 | 0.02 | 0.02 |
| 125 | −0.107 | 0.100 | 0.715 | 0.589 | −0.454 | 0.013 | 0.02 | 0.02 | 0.02 |
| 105 | −0.113 | 0.139 | 0.773 | 0.614 | −0.492 | 0.013 | 0.02 | 0.02 | 0.02 |
| 90 | −0.119 | 0.174 | 0.830 | 0.641 | −0.529 | 0.013 | 0.02 | 0.02 | 0.02 |
| 75 | −0.123 | 0.204 | 0.880 | 0.666 | −0.561 | 0.014 | 0.02 | 0.02 | 0.02 |
| 62 | −0.127 | 0.230 | 0.925 | 0.691 | −0.589 | 0.013 | 0.02 | 0.02 | 0.02 |
| 50 | −0.130 | 0.253 | 0.964 | 0.707 | −0.614 | 0.012 | 0.02 | 0.02 | 0.02 |
| 40 | −0.132 | 0.263 | 0.982 | 0.718 | −0.625 | 0.012 | 0.02 | 0.02 | 0.02 |

The three sizes side by side, as 4×4×2 / 6×6×4 / 6×6×6 cells, with about 2667 / 346 / 174 kept sweeps at each temperature. A larger box whose energy stays above a smaller one's may have fallen out of equilibrium, and its entropy is then too high
| T (K) | Energy (meV/atom) | Heat capacity (k per shared site) | Strongest wave of Sr/Cd/Pb |
| --- | --- | --- | --- |
| 40000 | 21.50 / 21.55 / 21.53 | 0.00 / 0.00 / 0.00 | 0.10 / 0.03 / 0.02 |
| 16000 | 20.42 / 20.46 / 20.47 | 0.01 / 0.01 / 0.01 | 0.10 / 0.03 / 0.02 |
| 9000 | 18.98 / 18.97 / 19.00 | 0.02 / 0.02 / 0.02 | 0.10 / 0.03 / 0.02 |
| 6000 | 17.16 / 17.22 / 17.24 | 0.05 / 0.05 / 0.05 | 0.10 / 0.03 / 0.02 |
| 4000 | 14.44 / 14.50 / 14.47 | 0.12 / 0.12 / 0.11 | 0.09 / 0.02 / 0.02 |
| 3000 | 11.78 / 11.84 / 11.80 | 0.20 / 0.20 / 0.19 | 0.09 / 0.02 / 0.02 |
| 2400 | 9.36 / 9.40 / 9.39 | 0.28 / 0.26 / 0.27 | 0.09 / 0.02 / 0.02 |
| 2216 | 8.44 / 8.49 / 8.47 | 0.30 / 0.30 / 0.29 | 0.08 / 0.02 / 0.02 |
| 2131 | 7.99 / 8.01 / 8.05 | 0.31 / 0.31 / 0.29 | 0.08 / 0.02 / 0.02 |
| 2045 | 7.54 / 7.57 / 7.60 | 0.33 / 0.31 / 0.31 | 0.08 / 0.02 / 0.02 |
| 2000 | 7.29 / 7.33 / 7.33 | 0.32 / 0.32 / 0.33 | 0.08 / 0.02 / 0.02 |
| 1960 | 7.04 / 7.08 / 7.09 | 0.32 / 0.34 / 0.32 | 0.08 / 0.02 / 0.02 |
| 1875 | 6.57 / 6.63 / 6.59 | 0.34 / 0.34 / 0.33 | 0.08 / 0.02 / 0.02 |
| 1790 | 6.07 / 6.12 / 6.11 | 0.35 / 0.34 / 0.33 | 0.08 / 0.02 / 0.01 |
| 1700 | 5.56 / 5.58 / 5.58 | 0.35 / 0.35 / 0.35 | 0.08 / 0.02 / 0.01 |
| 1619 | 5.06 / 5.09 / 5.11 | 0.34 / 0.34 / 0.34 | 0.08 / 0.02 / 0.01 |
| 1534 | 4.58 / 4.59 / 4.60 | 0.34 / 0.34 / 0.34 | 0.07 / 0.02 / 0.01 |
| 1450 | 4.04 / 4.11 / 4.10 | 0.32 / 0.33 / 0.34 | 0.07 / 0.02 / 0.01 |
| 1364 | 3.61 / 3.62 / 3.63 | 0.32 / 0.31 / 0.32 | 0.07 / 0.02 / 0.01 |
| 1200 | 2.75 / 2.77 / 2.80 | 0.28 / 0.27 / 0.28 | 0.07 / 0.02 / 0.01 |
| 1050 | 2.12 / 2.15 / 2.14 | 0.22 / 0.22 / 0.20 | 0.07 / 0.02 / 0.01 |
| 900 | 1.63 / 1.66 / 1.64 | 0.15 / 0.17 / 0.15 | 0.07 / 0.02 / 0.01 |
| 780 | 1.36 / 1.37 / 1.37 | 0.10 / 0.11 / 0.10 | 0.06 / 0.02 / 0.01 |
| 680 | 1.20 / 1.21 / 1.21 | 0.08 / 0.08 / 0.08 | 0.06 / 0.02 / 0.01 |
| 600 | 1.11 / 1.11 / 1.11 | 0.07 / 0.07 / 0.06 | 0.06 / 0.02 / 0.01 |
| 520 | 1.02 / 1.02 / 1.03 | 0.06 / 0.06 / 0.06 | 0.06 / 0.02 / 0.01 |
| 450 | 0.95 / 0.94 / 0.94 | 0.07 / 0.07 / 0.07 | 0.06 / 0.02 / 0.01 |
| 390 | 0.87 / 0.87 / 0.87 | 0.08 / 0.08 / 0.08 | 0.06 / 0.02 / 0.01 |
| 340 | 0.79 / 0.79 / 0.79 | 0.10 / 0.11 / 0.09 | 0.06 / 0.02 / 0.01 |
| 300 | 0.71 / 0.72 / 0.72 | 0.12 / 0.12 / 0.12 | 0.06 / 0.02 / 0.01 |
| 260 | 0.63 / 0.64 / 0.63 | 0.14 / 0.13 / 0.13 | 0.06 / 0.02 / 0.01 |
| 225 | 0.54 / 0.54 / 0.55 | 0.16 / 0.14 / 0.16 | 0.06 / 0.02 / 0.01 |
| 195 | 0.46 / 0.46 / 0.46 | 0.18 / 0.16 / 0.17 | 0.06 / 0.02 / 0.01 |
| 170 | 0.38 / 0.38 / 0.38 | 0.20 / 0.18 / 0.19 | 0.06 / 0.02 / 0.01 |
| 145 | 0.28 / 0.29 / 0.29 | 0.22 / 0.20 / 0.21 | 0.06 / 0.02 / 0.01 |
| 125 | 0.21 / 0.22 / 0.22 | 0.23 / 0.20 / 0.20 | 0.06 / 0.02 / 0.01 |
| 105 | 0.13 / 0.14 / 0.14 | 0.23 / 0.19 / 0.21 | 0.06 / 0.02 / 0.01 |
| 90 | 0.07 / 0.08 / 0.08 | 0.21 / 0.18 / 0.16 | 0.06 / 0.02 / 0.01 |
| 75 | 0.02 / 0.03 / 0.03 | 0.18 / 0.18 / 0.14 | 0.06 / 0.02 / 0.01 |
| 62 | −0.02 / −0.01 / 0.00 | 0.14 / 0.16 / 0.09 | 0.06 / 0.02 / 0.01 |
| 50 | −0.04 / −0.03 / −0.03 | 0.09 / 0.07 / 0.06 | 0.06 / 0.02 / 0.01 |
| 40 | −0.06 / −0.05 / −0.05 | 0.03 / 0.04 / 0.03 | 0.06 / 0.02 / 0.01 |
